# A shear to the peak of the stress for F1-1: Mg5Zn4O2F14

Its self-consistent runs. A gap that is reported also takes in k-points off these meshes
| Program | Functional | Cutoff (eV) | Cell | Å³/atom | k-points | Energy (eV) | Band edges on its mesh (eV) | Pressure (GPa) | Largest force (eV/Å) |
| --- | --- | --- | --- | --- | --- | --- | --- | --- | --- |
| Our DFT code | r2scan+rvv10 | 500 | Mg5Zn4O2F14 | 11.143 | 25 | −35429.71989 | 4.8090 7.3747 | 0.372 | 0.0010 |
| Our DFT code | r2scan+rvv10 | 500 | Mg5Zn4O2F14 | 11.255 | 25 | −35429.71394 | 4.6974 7.2400 | −0.564 | 0.0011 |
| Our DFT code | r2scan+rvv10 | 500 | Mg5Zn4O2F14 | 11.255 | 25 | −35429.71169 | 4.6620 7.2384 | −0.738 | 0.0010 |
| Our DFT code | r2scan+rvv10 | 500 | Mg5Zn4O2F14 | 11.255 | 25 | −35429.71251 | 4.6829 7.2094 | −0.664 | 0.0013 |
| Our DFT code | r2scan+rvv10 | 500 | Mg5Zn4O2F14 | 11.182 | 25 | −35429.72111 | 4.7618 7.3245 | −0.006 | 0.0009 |
| Our DFT code | r2scan+rvv10 | 500 | Mg5Zn4O2F14 | 11.181 | 25 | −35429.72111 | 4.7627 7.3255 | 0.001 | 0.0008 |
| Our DFT code | r2scan+rvv10 | 500 | Mg5Zn4O2F14 | 11.297 | 25 | −35429.61746 | 4.6655 7.2004 | −1.099 | 0.0010 |
| Our DFT code | r2scan+rvv10 | 500 | Mg5Zn4O2F14 | 11.198 | 25 | −35429.62779 | 4.7848 7.3345 | −0.181 | 0.0020 |
| Our DFT code | r2scan+rvv10 | 500 | Mg5Zn4O2F14 | 11.178 | 25 | −35429.62818 | 4.8092 7.3559 | −0.003 | 0.0013 |
| Our DFT code | r2scan+rvv10 | 500 | Mg5Zn4O2F14 | 11.174 | 25 | −35429.29937 | 4.8827 7.3777 | 0.043 | 0.0012 |
| Our DFT code | r2scan+rvv10 | 500 | Mg5Zn4O2F14 | 11.179 | 25 | −35429.29946 | 4.8767 7.3700 | −0.001 | 0.0023 |
| Our DFT code | r2scan+rvv10 | 500 | Mg5Zn4O2F14 | 11.179 | 25 | −35428.71661 | 4.9383 7.3497 | 0.198 | 0.0019 |
| Our DFT code | r2scan+rvv10 | 500 | Mg5Zn4O2F14 | 11.201 | 25 | −35428.71978 | 4.9123 7.3215 | −0.007 | 0.0059 |
| Our DFT code | r2scan+rvv10 | 500 | Mg5Zn4O2F14 | 11.224 | 25 | −35427.97547 | 5.3020 7.7470 | 2.598 | 0.0054 |
| Our DFT code | r2scan+rvv10 | 500 | Mg5Zn4O2F14 | 11.503 | 25 | −35428.15499 | 5.0656 7.4886 | 0.970 | 0.0047 |
| Our DFT code | r2scan+rvv10 | 500 | Mg5Zn4O2F14 | 11.667 | 25 | −35428.18190 | 4.8572 7.2830 | −0.015 | 0.0044 |
| Our DFT code | r2scan+rvv10 | 500 | Mg5Zn4O2F14 | 11.716 | 25 | −35428.30957 | 4.2884 6.7377 | −2.268 | 0.0027 |
| Our DFT code | r2scan+rvv10 | 500 | Mg5Zn4O2F14 | 11.778 | 25 | −35428.83054 | 4.0120 6.4955 | −1.431 | 0.0063 |
| Our DFT code | r2scan+rvv10 | 500 | Mg5Zn4O2F14 | 11.713 | 25 | −35428.86115 | 4.0793 6.6182 | −0.539 | 0.0044 |
| Our DFT code | r2scan+rvv10 | 500 | Mg5Zn4O2F14 | 11.732 | 25 | −35428.86556 | 4.0527 6.5905 | −0.815 | 0.0109 |
| Our DFT code | r2scan+rvv10 | 500 | Mg5Zn4O2F14 | 11.726 | 25 | −35428.86886 | 4.0560 6.5992 | −0.812 | 0.0069 |
| Our DFT code | r2scan+rvv10 | 500 | Mg5Zn4O2F14 | 11.677 | 25 | −35428.87646 | 4.0916 6.6490 | −0.637 | 0.0060 |
| Our DFT code | r2scan+rvv10 | 500 | Mg5Zn4O2F14 | 11.619 | 25 | −35428.88021 | 4.1470 6.7135 | −0.288 | 0.0101 |
| Our DFT code | r2scan+rvv10 | 500 | Mg5Zn4O2F14 | 11.586 | 25 | −35428.88110 | 4.1825 6.7536 | −0.027 | 0.0079 |
| Our DFT code | r2scan+rvv10 | 500 | Mg5Zn4O2F14 | 11.585 | 25 | −35428.88112 | 4.1845 6.7557 | 0.004 | 0.0038 |
| Our DFT code | r2scan+rvv10 | 500 | Mg5Zn4O2F14 | 11.586 | 25 | −35428.88110 | 4.1832 6.7540 | −0.005 | 0.0047 |
| Our DFT code | r2scan+rvv10 | 500 | Mg5Zn4O2F14 | 11.190 | 25 | −35429.04088 | 4.9013 7.3558 | −0.030 | 0.0062 |
| Our DFT code | r2scan+rvv10 | 500 | Mg5Zn4O2F14 | 11.213 | 25 | −35428.34076 | 4.9192 7.2861 | 0.145 | 0.0088 |
| Our DFT code | r2scan+rvv10 | 500 | Mg5Zn4O2F14 | 11.230 | 25 | −35428.34677 | 4.9092 7.2713 | 0.003 | 0.0057 |
| Our DFT code | r2scan+rvv10 | 500 | Mg5Zn4O2F14 | 11.216 | 25 | −35428.53927 | 4.9137 7.2984 | −0.009 | 0.0100 |
| Our DFT code | r2scan+rvv10 | 500 | Mg5Zn4O2F14 | 11.244 | 25 | −35428.14579 | 4.9246 7.2743 | 0.160 | 0.0079 |
| Our DFT code | r2scan+rvv10 | 500 | Mg5Zn4O2F14 | 11.264 | 25 | −35428.15513 | 4.9054 7.2526 | 0.003 | 0.0101 |
